# Thermal conductivity of the lattice: K2Ca2Ge3F18, polymorph S49

The nominal charges in K2Ca2Ge3F18 are K +1, Ca +2, Ge +4 and F -1.

Thermal conductivity of the lattice of polymorph S49, from three-phonon and isotope scattering in the learned potential (phono3py, relaxation times, with the terms between branches)
| T (K) | Mean over directions (W/(m K)) | Share from coherence between branches |
| --- | --- | --- |
| 100 | 0.461 | 63% |
| 200 | 0.541 | 81% |
| 300 | 0.595 | 87% |
| 600 | 0.668 | 94% |
| 900 | 0.706 | 96% |

At 300 K, in W/(m K)
| Mean | Error bar | Along a | Along b | Along c | Mean with 30 nm grains |
| --- | --- | --- | --- | --- | --- |
| 0.59 | ±0.05 | 0.576 | 0.508 | 0.661 | 0.591 |

Sources of the error bar of S49, added in quadrature
| Source | Arithmetic | Change (W/(m K)) |
| --- | --- | --- |
| Mesh, carried on to an endless one | (0.595 − 0.576)/(∛(90/36) − 1) | 0.053 |
| Range of the constants | 0.578 − 0.576 | 0.002 |

Diffusivity κ/C and effusivity √(κC) of S49, from the mean conductivity and the harmonic heat capacity
| T (K) | κ (W/(m K)) | C (MJ/(m³ K)) | Diffusivity (mm²/s) | Effusivity (W √s/(m² K)) |
| --- | --- | --- | --- | --- |
| 100 | 0.461 | 1.19 | 0.389 | 740 |
| 300 | 0.595 | 2.38 | 0.250 | 1190 |
| 600 | 0.668 | 2.77 | 0.241 | 1360 |

The modes of S49 at 300 K, with medians weighted by the heat carried as particles
| Median frequency (THz) | Speed (km/s) | Lifetime (ps) | Mean free path (nm) |
| --- | --- | --- | --- |
| 2.1 | 0.84 | 0.55 | 0.38 |

Anharmonicity of S49
| T (K) | Width ÷ frequency, capped at 100%, mean by heat capacity | Heat capacity in overdamped modes | Anharmonic share of the rms force |
| --- | --- | --- | --- |
| 100 | 4.5% | 0.0% | 21% |
| 300 | 9.3% | 0.0% | 38% |
| 600 | 16.8% | 0.3% | 60% |

Limits and warnings
The bar is the mean's alone, and covers the mesh and the range of the third-order constants, but those constants weren't tested against DFT for S49. It doesn't cover the harmonic supercell's size, four-phonon scattering, the shift of frequencies with temperature or defects, which may matter more.
In S49 the modes' widths at 300 K average 9% of their frequencies, counting none as over 100%, and modes wider than their frequency hold 0.0% of the heat capacity. The theory takes the widths to be small, so the value is far rougher than its bar.
In S49 60% of the rms force at 600 K isn't harmonic, so its values at that temperature and above are rough.
For K in S49 56% of the rms force isn't harmonic at 300 K, so that element's motion is rough from there.
No separate long-range electric term is added to the phonons, so the splitting of longitudinal from transverse optical modes is missing at Γ and rough near it.
The values are for a perfect crystal, and assume that the phase survives at each temperature.

Wall time and hardware
The test of anharmonicity, the third-order constants and phono3py's three runs, in the learned potential, for S49 (50 atoms in the cell): 1,007 s on one H100 and 20 CPU cores, both shared with up to five other calculations.


Relaxed in the learned potential, S49 has the same structure as S55, with no atom over 0.01 Å from its counterpart. So these
  values are that one structure's, and can't tell those polymorphs apart.

